# A search for the first reaction for S15: Y2Ti3Pb3H30

Its self-consistent runs, the preliminary ones and those for corrections included. Energies and band edges depend on the cutoff and k-points, and different programs and functionals share no zero
| Program | Functional | Cutoff (eV) | Cell | Å³/atom | k-points | Energy (eV) | Pressure (GPa) | Largest force (eV/Å) |
| --- | --- | --- | --- | --- | --- | --- | --- | --- |
| VASP | r2scan+rvv10 (spin) | 500 | H2 | 11.780 | 30 | −6.81535 |  | 0.0908 |
| VASP | r2scan+rvv10 | 600 | H2 | 12.342 | 18 | −6.82594 | −0.005 | 0.0026 |
| VASP | r2scan+rvv10 | 600 | H2 | 92.853 | 18 | −6.81724 | 0.263 | 0.1970 |
| VASP | r2scan+rvv10 | 600 | H2 | 10.020 | 6 | −6.82759 | 0.105 | 0.0569 |
| VASP | r2scan+rvv10 | 600 | H2 | 15.795 | 22 | −6.82385 | 0.030 | 0.0083 |
| VASP | r2scan+rvv10 | 600 | H2 | 11.696 | 18 | −6.82570 | −0.004 | 0.0037 |
| VASP | r2scan+rvv10 (spin) | 500 | Ti1H2 | 7.190 | 30 | −23.39856 |  | 0.0000 |
| VASP | r2scan+rvv10 | 600 | Ti1H2 | 7.049 | 40 | −23.42828 | −0.040 | 0.0000 |
| VASP | r2scan+rvv10 (spin) | 500 | Ti1H2 | 7.049 | 102 | −23.41273 |  | 0.0000 |
| VASP | r2scan+rvv10 | 500 | Ti1H2 | 7.049 | 102 | −23.41273 |  | 0.0000 |
| VASP | r2scan+rvv10 | 600 | Ti1H2 | 7.049 | 405 | −23.43035 | 0.011 | 0.0000 |
| VASP | r2scan+rvv10 (spin) | 500 | Y6H18 | 9.594 | 6 | −199.47806 |  | 0.0717 |
| VASP | r2scan+rvv10 | 600 | Y6H18 | 9.476 | 12 | −199.57973 | 0.034 | 0.0033 |
| VASP | r2scan+rvv10 | 600 | Y6H18 | 9.476 | 32 | −199.58255 | −0.078 | 0.0027 |
| VASP | r2scan+rvv10 (spin) | 500 | H4 | 16.113 | 15 | −13.61795 |  | 0.0800 |
| VASP | r2scan+rvv10 | 600 | H4 | 82.450 | 12 | −13.63370 | 0.179 | 0.0944 |
| VASP | r2scan+rvv10 (spin) | 500 | H4 | 13.946 | 24 | −13.63070 |  | 0.0919 |
| VASP | r2scan+rvv10 | 600 | H4 | 11.521 | 16 | −13.65657 | 0.006 | 0.0059 |
| VASP | r2scan+rvv10 | 600 | H4 | 12.553 | 18 | −13.65714 | 0.002 | 0.0015 |
| VASP | r2scan+rvv10 | 600 | H4 | 12.553 | 80 | −13.65718 | −0.217 | 0.0014 |
| VASP | r2scan+rvv10 (spin) | 500 | Pt2Pb8 | 27.845 | 6 | −548.29354 |  | 0.1603 |
| VASP | r2scan+rvv10 | 600 | Pt2Pb8 | 26.887 | 9 | −548.32491 | 0.019 | 0.0053 |
| VASP | r2scan+rvv10 | 600 | Pt2Pb8 | 26.887 | 30 | −548.24025 | 0.385 | 0.0458 |
| VASP | r2scan+rvv10 (spin) | 500 | Ti4Pt12 | 15.075 | 8 | −686.87289 |  | 0.0345 |
| VASP | r2scan+rvv10 | 600 | Ti4Pt12 | 14.947 | 8 | −687.09362 | 0.008 | 0.0021 |
| VASP | r2scan+rvv10 (spin) | 500 | Ti4Pt12 | 14.947 | 21 | −686.96970 |  | 0.0173 |
| VASP | r2scan+rvv10 | 500 | Ti4Pt12 | 14.947 | 21 | −686.96966 |  | 0.0126 |
| VASP | r2scan+rvv10 | 600 | Ti4Pt12 | 14.947 | 24 | −687.12205 | −0.064 | 0.0236 |
